# Thermal expansion and heat capacity: Cs8Sr2Mn2HgPb3Br24, polymorph S369

The nominal charges in Cs8Sr2Mn2HgPb3Br24 are Cs +1, Sr +2, Mn +2, Hg +2, Pb +2 and Br -1.

The phonons here are calculated in the learned interatomic potential that was used for the structure search.

## Polymorph S369

The structure (Pm, 40 atoms) was taken from DFT and relaxed again in the learned potential, since phonons need a structure at rest in the forces that are used. Its volume went from 37.209 to 36.730 Å³ per atom, a change of −1.3%, and the furthest that an atom moved within the cell was 0.830 Å. The conventional cell is then a = 13.511, b = 7.915 and c = 14.423 Å, with α = 88.5°, β = 107.6° and γ = 91.9°. A shaken copy fell 1.4 meV per atom lower than the unshaken one had relaxed to, ending in P1, and that copy is the one used.

The force constants come from moving each of the 40 atoms of the primitive cell by ±0.02 Å along three axes, in a supercell of 200 atoms whose shortest repeat is 18.3 Å. On a mesh of 10×6×6 wave vectors, which avoids Γ, the frequencies reach 6.22 THz and average 2.39 THz. As interpolated, the lowest is imaginary, at 0.14i THz, and the 0.22% of the modes that are imaginary or under 0.1 THz are left out of every sum.

The softest interpolated modes were calculated again in supercells that hold their wave vectors, which are given in the conventional cell's reciprocal axes.

| q | Atoms in the supercell | Lowest mode as interpolated (THz) | Calculated directly (THz) |
| --- | --- | --- | --- |
| (2/9, 4/9, −4/9) | 360 | 0.16i | 0.06i |
| (1/2, 0, 0) | 80 | 0.12i | 0.33 |
| (−1/5, −2/5, 2/5) | 200 | 0.15i | 0.09 |

The harmonic modes give the following.

| T (K) | Heat capacity at a fixed cell (J/(K mol of atoms)) | Vibrational entropy (J/(K mol of atoms)) |
| --- | --- | --- |
| 50 | 16.48 | 14.78 |
| 100 | 21.78 | 28.23 |
| 150 | 23.37 | 37.41 |
| 200 | 24.00 | 44.23 |
| 250 | 24.31 | 49.63 |
| 300 | 24.48 | 54.07 |
| 350 | 24.59 | 57.86 |
| 400 | 24.66 | 61.14 |
| 450 | 24.71 | 64.05 |
| 500 | 24.74 | 66.66 |
| 600 | 24.78 | 71.17 |
| 700 | 24.81 | 74.99 |
| 800 | 24.83 | 78.31 |
| 900 | 24.84 | 81.23 |
| 1000 | 24.85 | 83.85 |

As a test, six supercells were drawn from the harmonic phonons' own distribution of displacements, with zero-point motion. This is the rms force that the harmonic constants miss in them, as a share of the whole, at the first of 100, 300 and 600 K where it passes 40%. A large share need not shift an element's mean frequency much.

| T (K) | All atoms of S369 | Mn | Br | Sr | Cs | Hg | Pb |
| --- | --- | --- | --- | --- | --- | --- | --- |
| 300 | 46% | 41% | 44% | 36% | 59% | 55% | 36% |

Polymorph S369's thermal expansion couldn't be calculated. To first order, warming to 300 K would strain it by 0.8% in the mean and 3.6% along one direction, and that theory is used only up to 1.7% and 3%. On the 10×6×6 mesh that gives the expansion, which can miss softer modes between its points, its lowest interpolated branch reaches 0.14i THz, and so soft a branch can make the strains from warming far too large. For these phonons DFT's structure of S369 was relaxed afresh in the learned potential, which changed it by −1.3% in volume and up to 0.83 Å in an atom's place. The phonons are those of the result, which can differ from the search's structure too. In the learned potential S369 doesn't keep DFT's structure (Pm). Relaxed and then shaken, it falls by a further 1.4 meV per atom to a distorted one (P1), and its phonons are those of that structure. With the force constants interpolated between the supercell's own wave vectors, S369 has imaginary modes down to 0.16i THz, which are left out of any sum that meets them. At q = (2/9, 4/9, −4/9) in the conventional cell's reciprocal axes, interpolation gives 0.16i THz, and a supercell that holds that wave vector gives 0.06i THz. That is too slight to show an instability. The potential has no spins, so magnetic order, its heat capacity and its coupling to the lattice are left out. In S369 46% of the rms force at 300 K isn't harmonic, so its values at that temperature and above are rough. No separate long-range electric term is added to the phonons, so the splitting of longitudinal from transverse optical modes is missing at Γ and rough near it. Values above room temperature assume that the phase survives.




Further known sources of error: the form of the fit or interpolation.